# Powder patterns and thermal motion: SrMnAg2I8, polymorph S3

DFT here is VASP in r²SCAN+rVV10.

The nominal charges in SrMnAg2I8 are Sr +2, Mn +4, Ag +1 and I -1.

Conventional cell of polymorph S3 at 300 K, from DFT's static cell and the learned potential's expansion by zero-point and thermal motion together
| Space group | a (Å) | b | c | α (°) | β | γ |
| --- | --- | --- | --- | --- | --- | --- |
| P1 | 4.454 | 11.207 | 18.114 | 100.6 | 90.3 | 91.2 |

Its highest X-ray peaks from 2θ = 3.1° to 70°, simulated for a wavelength of 1.5406 Å and lines 0.12° wide, each given by the reflection that adds the most at its top, and how far the learned potential's own cell would shift that
| h k l | d (Å) | 2θ (°) | Peak's height (highest = 100) | Shift in 2θ (°) |
| --- | --- | --- | --- | --- |
| 0 3 0 | 3.671 | 24.23 | 67 | −0.19 |
| 1 −2 2 | 3.386 | 26.30 | 52 | 0.18 |
| 1 2 −2 | 3.337 | 26.69 | 56 | 0.07 |
| 1 1 3 | 3.256 | 27.37 | 53 | 0.25 |
| 0 1 5 | 3.218 | 27.70 | 74 | 0.06 |
| 1 2 −3 | 3.138 | 28.42 | 100 | 0.04 |

Mean square displacements in S3 at 300 K, in the learned potential (Å²)
| Mn | Sr | Ag | I |
| --- | --- | --- | --- |
| 0.0267 | 0.0273 | 0.0659 | 0.0336 |

Limits and warnings
Texture, absorption, anomalous scattering and diffuse scattering are left out.
The neutron pattern is the nuclei's alone, with no magnetic lines.
With the force constants interpolated between the supercell's own wave vectors, S3 has imaginary modes down to 0.09i THz, which are left out of any sum that meets them. At q = (−1/44, 3/44, −3/22) in the conventional cell's reciprocal axes, interpolation gives 0.09i THz, and a supercell that holds that wave vector gives 0.09 THz. So that mode is an artefact of the interpolation.
In S3 43% of the rms force at 300 K isn't harmonic, so its values at that temperature and above are rough.
No separate long-range electric term is added to the phonons, so the splitting of longitudinal from transverse optical modes is missing at Γ and rough near it.
Fluorescence from Mn would raise the background at this wavelength (copper Kα₁).
